# Phonons of S1 in DFT: Mg3TeI10

Calculated with VASP (r²SCAN+rVV10) and phonopy.

## The displacements

| Run | Atom | Displacement (Å) | Energy above the undisplaced cell (meV) | Restoring force over displacement (eV/Å²) | Electronic steps |
| --- | --- | --- | --- | --- | --- |
| 1 | Mg 1 | 0.0200 −0.0000 −0.0000 | 0.67 | 3.333 | 12 |
| 2 | Mg 1 | 0.0065 0.0189 −0.0000 | 0.71 | 3.547 | 12 |
| 3 | Mg 1 | −0.0033 −0.0057 0.0189 | 0.69 | 3.354 | 12 |
| 4 | Mg 2 | 0.0200 −0.0000 −0.0000 | 0.70 | 3.361 | 12 |
| 5 | Mg 2 | 0.0065 0.0189 −0.0000 | 0.68 | 3.421 | 12 |
| 6 | Mg 2 | −0.0033 −0.0057 0.0189 | 0.64 | 3.228 | 12 |
| 7 | Mg 4 | 0.0200 −0.0000 −0.0000 | 0.69 | 3.442 | 12 |
| 8 | Mg 4 | 0.0065 0.0189 −0.0000 | 0.69 | 3.449 | 12 |
| 9 | Mg 4 | −0.0033 −0.0057 0.0189 | 0.66 | 3.299 | 12 |
| 10 | Mg 5 | 0.0200 −0.0000 −0.0000 | 0.71 | 3.556 | 12 |
| 11 | Mg 5 | 0.0065 0.0189 −0.0000 | 0.61 | 3.032 | 12 |
| 12 | Mg 5 | −0.0033 −0.0057 0.0189 | 0.69 | 3.473 | 12 |
| 13 | Te 7 | 0.0200 −0.0000 −0.0000 | 1.47 | 7.226 | 12 |
| 14 | Te 7 | 0.0065 0.0189 −0.0000 | 0.93 | 7.673 | 12 |
| 15 | Te 7 | −0.0033 −0.0057 0.0189 | 1.95 | 8.572 | 12 |
| 16 | I 9 | 0.0200 −0.0000 −0.0000 | 0.66 | 3.262 | 12 |
| 17 | I 9 | 0.0065 0.0189 −0.0000 | 0.69 | 3.372 | 12 |
| 18 | I 9 | −0.0033 −0.0057 0.0189 | 0.71 | 3.942 | 12 |
| 19 | I 10 | 0.0200 −0.0000 −0.0000 | 0.66 | 3.147 | 12 |
| 20 | I 10 | 0.0065 0.0189 −0.0000 | 0.60 | 3.128 | 12 |
| 21 | I 10 | −0.0033 −0.0057 0.0189 | 0.86 | 3.743 | 12 |
| 22 | I 11 | 0.0200 −0.0000 −0.0000 | 0.67 | 2.229 | 12 |
| 23 | I 11 | 0.0065 0.0189 −0.0000 | 0.81 | 2.695 | 12 |
| 24 | I 11 | −0.0033 −0.0057 0.0189 | 0.60 | 4.104 | 12 |
| 25 | I 13 | 0.0200 −0.0000 −0.0000 | 0.68 | 2.222 | 12 |
| 26 | I 13 | 0.0065 0.0189 −0.0000 | 1.11 | 4.837 | 12 |
| 27 | I 13 | −0.0033 −0.0057 0.0189 | 0.31 | 1.765 | 12 |
| 28 | I 14 | 0.0200 −0.0000 −0.0000 | 1.33 | 3.622 | 12 |
| 29 | I 14 | 0.0065 0.0189 −0.0000 | 0.73 | 2.432 | 12 |
| 30 | I 14 | −0.0033 −0.0057 0.0189 | 0.87 | 3.310 | 12 |
| 31 | I 15 | 0.0200 −0.0000 −0.0000 | 0.64 | 2.965 | 12 |
| 32 | I 15 | 0.0065 0.0189 −0.0000 | 0.62 | 2.609 | 12 |
| 33 | I 15 | −0.0033 −0.0057 0.0189 | 0.46 | 3.548 | 12 |
| 34 | I 16 | 0.0200 −0.0000 −0.0000 | 0.11 | 3.486 | 12 |
| 35 | I 16 | 0.0065 0.0189 −0.0000 | 0.06 | 1.990 | 12 |
| 36 | I 16 | −0.0033 −0.0057 0.0189 | 0.63 | 4.120 | 12 |
| 37 | I 17 | 0.0200 −0.0000 −0.0000 | 0.60 | 3.287 | 12 |
| 38 | I 17 | 0.0065 0.0189 −0.0000 | 0.65 | 3.207 | 12 |
| 39 | I 17 | −0.0033 −0.0057 0.0189 | 0.84 | 3.896 | 12 |
| 40 | I 25 | 0.0200 −0.0000 −0.0000 | 0.68 | 3.058 | 12 |
| 41 | I 25 | 0.0065 0.0189 −0.0000 | 0.69 | 3.176 | 12 |
| 42 | I 25 | −0.0033 −0.0057 0.0189 | 0.58 | 3.693 | 12 |
| 43 | I 27 | 0.0200 −0.0000 −0.0000 | 0.69 | 3.329 | 12 |
| 44 | I 27 | 0.0065 0.0189 −0.0000 | 0.71 | 3.271 | 12 |
| 45 | I 27 | −0.0033 −0.0057 0.0189 | 0.83 | 4.038 | 12 |
| 46 | Mg 1 | −0.0200 0.0000 0.0000 | 0.66 | 3.329 | 12 |
| 47 | Mg 1 | −0.0065 −0.0189 0.0000 | 0.70 | 3.548 | 12 |
| 48 | Mg 1 | 0.0033 0.0057 −0.0189 | 0.65 | 3.345 | 12 |
| 49 | Mg 2 | −0.0200 0.0000 0.0000 | 0.64 | 3.360 | 12 |
| 50 | Mg 2 | −0.0065 −0.0189 0.0000 | 0.69 | 3.422 | 12 |
| 51 | Mg 2 | 0.0033 0.0057 −0.0189 | 0.65 | 3.224 | 12 |
| 52 | Te 7 | −0.0200 0.0000 0.0000 | 1.41 | 7.225 | 12 |
| 53 | Te 7 | −0.0065 −0.0189 0.0000 | 2.17 | 7.798 | 12 |
| 54 | Te 7 | 0.0033 0.0057 −0.0189 | 1.46 | 8.471 | 12 |
| 55 | I 9 | −0.0200 0.0000 0.0000 | 0.66 | 3.328 | 12 |
| 56 | I 9 | −0.0065 −0.0189 0.0000 | 0.65 | 3.316 | 12 |
| 57 | I 9 | 0.0033 0.0057 −0.0189 | 0.88 | 4.030 | 12 |
| 58 | I 10 | −0.0200 0.0000 0.0000 | 0.59 | 3.087 | 12 |
| 59 | I 10 | −0.0065 −0.0189 0.0000 | 0.66 | 3.178 | 12 |
| 60 | I 10 | 0.0033 0.0057 −0.0189 | 0.61 | 3.640 | 12 |
| 61 | I 11 | −0.0200 0.0000 0.0000 | 0.23 | 2.246 | 12 |
| 62 | I 11 | −0.0065 −0.0189 0.0000 | 0.26 | 2.659 | 12 |
| 63 | I 11 | 0.0033 0.0057 −0.0189 | 1.07 | 4.274 | 12 |
| 64 | I 13 | −0.0200 0.0000 0.0000 | 0.21 | 2.236 | 12 |
| 65 | I 13 | −0.0065 −0.0189 0.0000 | 0.87 | 5.052 | 12 |
| 66 | I 13 | 0.0033 0.0057 −0.0189 | 0.39 | 1.766 | 12 |
| 67 | I 14 | −0.0200 0.0000 0.0000 | 0.10 | 3.497 | 12 |
| 68 | I 14 | −0.0065 −0.0189 0.0000 | 0.26 | 2.506 | 12 |
| 69 | I 14 | 0.0033 0.0057 −0.0189 | 0.47 | 3.394 | 12 |
| 70 | I 15 | −0.0200 0.0000 0.0000 | 0.53 | 2.886 | 12 |
| 71 | I 15 | −0.0065 −0.0189 0.0000 | 0.43 | 2.656 | 12 |
| 72 | I 15 | 0.0033 0.0057 −0.0189 | 0.98 | 3.640 | 12 |
| 73 | I 16 | −0.0200 0.0000 0.0000 | 1.31 | 3.612 | 12 |
| 74 | I 16 | −0.0065 −0.0189 0.0000 | 0.74 | 2.000 | 12 |
| 75 | I 16 | 0.0033 0.0057 −0.0189 | 0.99 | 3.991 | 12 |
| 76 | I 17 | −0.0200 0.0000 0.0000 | 0.70 | 3.225 | 12 |
| 77 | I 17 | −0.0065 −0.0189 0.0000 | 0.65 | 3.261 | 12 |
| 78 | I 17 | 0.0033 0.0057 −0.0189 | 0.69 | 3.800 | 12 |
| 79 | I 25 | −0.0200 0.0000 0.0000 | 0.55 | 3.119 | 12 |
| 80 | I 25 | −0.0065 −0.0189 0.0000 | 0.56 | 3.122 | 12 |
| 81 | I 25 | 0.0033 0.0057 −0.0189 | 0.91 | 3.794 | 12 |
| 82 | I 27 | −0.0200 0.0000 0.0000 | 0.63 | 3.265 | 12 |
| 83 | I 27 | −0.0065 −0.0189 0.0000 | 0.61 | 3.326 | 12 |
| 84 | I 27 | 0.0033 0.0057 −0.0189 | 0.77 | 3.945 | 12 |
| 85 | Mg 4 | −0.0200 0.0000 0.0000 | 0.69 | 3.442 | 12 |
| 86 | Mg 4 | −0.0065 −0.0189 0.0000 | 0.69 | 3.449 | 12 |
| 87 | Mg 4 | 0.0033 0.0057 −0.0189 | 0.66 | 3.299 | 12 |
| 88 | Mg 5 | −0.0200 0.0000 0.0000 | 0.71 | 3.556 | 12 |
| 89 | Mg 5 | −0.0065 −0.0189 0.0000 | 0.61 | 3.032 | 12 |
| 90 | Mg 5 | 0.0033 0.0057 −0.0189 | 0.69 | 3.473 | 12 |

## The run that the report quotes

```
DAV:   6    -0.584649119944E+03    0.17284E-03   -0.65622E-04  2064   0.681E-02    0.417E-01
DAV:   7    -0.584648960735E+03    0.15921E-03   -0.45379E-04  2048   0.592E-02    0.167E-01
DAV:   8    -0.584648979713E+03   -0.18978E-04   -0.47621E-04  1992   0.511E-02    0.115E-01
DAV:   9    -0.584648968910E+03    0.10802E-04   -0.68682E-05  1896   0.244E-02    0.757E-02
DAV:  10    -0.584648970109E+03   -0.11991E-05   -0.18824E-05  1984   0.915E-03    0.411E-02
DAV:  11    -0.584648971170E+03   -0.10605E-05   -0.43047E-06  1840   0.613E-03    0.165E-02
DAV:  12    -0.584648971458E+03   -0.28855E-06   -0.22666E-06  1648   0.427E-03
   1 F= -.58464897E+03 E0= -.58464897E+03  d E =-.454566E-19
```

```
  FREE ENERGIE OF THE ION-ELECTRON SYSTEM (eV)
  ---------------------------------------------------
  free  energy   TOTEN  =      -584.64897146 eV

  energy  without entropy=     -584.64897146  energy(sigma->0) =     -584.64897146
 POSITION                                       TOTAL-FORCE (eV/Angst)
 -----------------------------------------------------------------------------------
      6.01614      6.25766      6.86081         0.000412     -0.002121      0.003979
      2.41305      4.16483      6.87810        -0.001150      0.000065      0.004380
      6.01110      2.07914      6.88871         0.000894      0.000335      0.003537
     -1.20620     -2.09756      6.90082         0.000480     -0.000475      0.004330
      0.00000      0.00000      0.00000        -0.002923      0.000124     -0.028116
      2.40800     -0.01369      6.90600        -0.000609      0.002209      0.004626
      7.22101      8.06058     -0.00585         0.009017      0.079089     -0.168994
      3.61225      2.37277     -0.01010        -0.002605     -0.042343     -0.032707
      4.81870      4.17919      8.52682        -0.000420     -0.000371      0.002381
      7.21949      4.15969      5.20376        -0.001321      0.001937     -0.008024
      8.37794      6.24326      1.70637         0.020474     -0.066855      0.062457
      3.60545      2.06478      5.23999         0.000336      0.000249     -0.005816
      4.76308      4.20363      1.71712        -0.010182      0.003829      0.009420
      1.20021      2.08026      1.69954        -0.035498     -0.003527     -0.011081
      4.94012      0.00357      1.74711         0.004127     -0.003463      0.029123
      3.60925     -2.12838     12.07801         0.024266      0.009920      0.022596
     -0.00236     -0.00548      5.24697         0.002852     -0.001787     -0.005636
      4.81490      8.37235      1.68881        -0.057849     -0.015350      0.021284
      7.22393      4.16371     12.06727         0.005462      0.005838      0.051661
      3.66107      2.04034     12.04969         0.024125      0.021757      0.029922
      8.42651      6.24946      8.51985        -0.002851      0.001784      0.001629
      0.04621      0.00071     12.06044         0.011312      0.009402     -0.000505
      3.48403      6.24040     12.01970         0.010342      0.001592      0.012224
      1.20465      2.08428      8.56305         0.001486     -0.002265      0.004987
      4.82385     -0.00810      8.57027        -0.003579     -0.002389      0.006577
      3.60030      6.25207      5.19654         0.003134      0.002794     -0.010082
      7.22356      8.35235      5.21963        -0.001378     -0.002380     -0.005016
      1.20058     -2.10838      8.54718         0.001645      0.002400      0.000867
 -----------------------------------------------------------------------------------
    total drift:                                0.000004     -0.000001     -0.000033
```

## Frequencies at the wave vectors that the supercell holds, in THz

Further known sources of error: the phonons' missing dipole–dipole term.
